# More states and competing phases in DFT: LiSn2Pd2Cl9

DFT here is VASP in r²SCAN+rVV10.

SnPdCl4, as DFT relaxed it:
P-1; a 6.147, b 7.025, c 8.302, α 109.3, β 93.3, γ 107.7
Sn 2i 0.988 0.973 0.238
Pd 2i 0.769 0.680 0.529
Cl 2i 0.086 0.784 0.971
Cl 2i 0.479 0.658 0.693
Cl 2i 0.412 0.195 0.811
Cl 2i 0.930 0.288 0.628
Sn has 3 Cl at 2.32–2.59 Å; Pd has 3 Cl at 2.30–2.44 Å; Sn–Pd contacts of 2.50 Å.

The relaxation of SnPdCl4 on the coarser k-mesh, printed by the script:
step   energy/eV  volume/Å³  force/(eV/Å)  pressure/GPa  cycles
   1  -147.84044     315.31        0.3227         1.223      12
   2  -147.83839    321.651        0.3211         0.924      13
   3  -147.87916     317.14        0.0559         0.113      12
   4  -147.88146    317.547         0.028         0.019      13
   5  -147.88224    317.175        0.0124         0.084      11

VASP's OSZICAR for SnPdCl4, on the final 4×4×3 k-mesh:
       N       E                     dE             d eps       ncg     rms          rms(c)
DAV:   1    -0.147889785056E+03   -0.14789E+03   -0.27693E+00  7480   0.147E+01    0.266E+00
DAV:   2    -0.147876720637E+03    0.13064E-01   -0.23895E-01  7792   0.698E+00    0.164E+00
DAV:   3    -0.147880482216E+03   -0.37616E-02   -0.46720E-02  7944   0.241E+00    0.840E-01
DAV:   4    -0.147882556264E+03   -0.20740E-02   -0.11153E-02  7936   0.951E-01    0.267E-01
DAV:   5    -0.147882244374E+03    0.31189E-03   -0.14599E-03  7752   0.374E-01    0.106E-01
DAV:   6    -0.147882172985E+03    0.71389E-04   -0.27309E-04  7280   0.148E-01    0.671E-02
DAV:   7    -0.147882121914E+03    0.51071E-04   -0.36412E-05  5832   0.798E-02    0.190E-02
DAV:   8    -0.147882098934E+03    0.22980E-04   -0.85206E-06  3392   0.436E-02    0.439E-03
DAV:   9    -0.147882088189E+03    0.10745E-04   -0.65301E-06  3296   0.347E-02    0.251E-03
DAV:  10    -0.147882091370E+03   -0.31801E-05   -0.18360E-06  3016   0.331E-02
   1 F= -.14788209E+03 E0= -.14788209E+03  d E =-.347975E-15

SnPd2Cl6, as DFT relaxed it:
P21; a 5.468, b 3.972, c 20.063, α 90.0, β 92.2, γ 90.0
Sn 2a 0.009 0.283 0.392
Pd 2a 0.418 0.522 0.076
Pd 2a 0.257 0.018 0.228
Cl 2a 0.931 0.808 0.286
Cl 2a 0.100 0.754 0.133
Cl 2a 0.410 0.277 0.325
Cl 2a 0.574 0.250 0.170
Cl 2a 0.250 0.791 0.460
Cl 2a 0.264 0.792 0.981
Sn has 5 Cl at 2.62–3.01 Å; Pd has 4 Cl at 2.30–2.33 Å.

The relaxation of SnPd2Cl6 on the coarser k-mesh, printed by the script:
step   energy/eV  volume/Å³  force/(eV/Å)  pressure/GPa  cycles
   1  -217.06671    431.446        0.1956         1.028      14
   2  -217.06499    440.124        0.1988         0.642      13
   3  -217.09574    434.175        0.0223         0.097      11
   4   -217.0964    435.431        0.0169         0.125      12

VASP's OSZICAR for SnPd2Cl6, on the final 6×4×1 k-mesh:
       N       E                     dE             d eps       ncg     rms          rms(c)
DAV:   1    -0.217207110659E+03   -0.21721E+03   -0.40014E+00  5936   0.198E+01    0.348E+00
DAV:   2    -0.217076333321E+03    0.13078E+00   -0.72838E-01  6040   0.110E+01    0.187E+00
DAV:   3    -0.217090531905E+03   -0.14199E-01   -0.17349E-01  6408   0.283E+00    0.143E+00
DAV:   4    -0.217098344598E+03   -0.78127E-02   -0.43894E-02  5944   0.169E+00    0.546E-01
DAV:   5    -0.217098708905E+03   -0.36431E-03   -0.16470E-02  6176   0.114E+00    0.230E-01
DAV:   6    -0.217098535114E+03    0.17379E-03   -0.21098E-03  6096   0.387E-01    0.153E-01
DAV:   7    -0.217098412285E+03    0.12283E-03   -0.85329E-04  5928   0.183E-01    0.666E-02
DAV:   8    -0.217098330419E+03    0.81865E-04   -0.14505E-04  5784   0.108E-01    0.187E-02
DAV:   9    -0.217098287440E+03    0.42980E-04   -0.18674E-05  3288   0.445E-02    0.117E-02
DAV:  10    -0.217098251342E+03    0.36098E-04   -0.74526E-06  2552   0.418E-02    0.502E-03
DAV:  11    -0.217098239488E+03    0.11854E-04   -0.34367E-06  2192   0.384E-02    0.207E-03
DAV:  12    -0.217098236840E+03    0.26480E-05   -0.24002E-06  2152   0.318E-02
   1 F= -.21709824E+03 E0= -.21709824E+03  d E =-.834937E-11

LiSnPdCl5, as DFT relaxed it:
P-1; a 6.256, b 7.606, c 8.867, α 99.5, β 108.3, γ 93.7
Li 2i 0.722 0.433 0.898
Sn 2i 0.898 0.769 0.310
Pd 2i 0.726 0.891 0.065
Cl 2i 0.742 0.334 0.620
Cl 2i 0.516 0.979 0.811
Cl 2i 0.153 0.164 0.436
Cl 2i 0.957 0.723 0.955
Cl 2i 0.337 0.526 0.792
Li has 5 Cl at 2.45–2.86 Å; Sn has 3 Cl at 2.36–2.46 Å; Pd has 3 Cl at 2.32–2.45 Å; Sn–Pd contacts of 2.47 Å.

The relaxation of LiSnPdCl5 on the coarser k-mesh, printed by the script:
step   energy/eV  volume/Å³  force/(eV/Å)  pressure/GPa  cycles
   1  -175.66906    393.423        0.3237         1.064      10
   2  -175.66403    401.331        0.3187         0.803      12
   3  -175.71334    389.078        0.0512         0.227      14
   4  -175.71805    390.897        0.0346          0.05      13
   5  -175.72008    390.486        0.0331        -0.003      13
   6  -175.72127    391.961        0.0197         0.038      12
   7  -175.69883    397.451        0.1052         0.151      12
   8  -175.72093    391.991        0.0161         0.098      14

VASP's OSZICAR for LiSnPdCl5, on the final 4×3×3 k-mesh:
       N       E                     dE             d eps       ncg     rms          rms(c)
DAV:   1    -0.175696085319E+03   -0.17570E+03   -0.31460E+00  5624   0.131E+01    0.299E+00
DAV:   2    -0.175713024157E+03   -0.16939E-01   -0.23326E-01  6848   0.436E+00    0.193E+00
DAV:   3    -0.175720757432E+03   -0.77333E-02   -0.37287E-02  6528   0.165E+00    0.493E-01
DAV:   4    -0.175721481660E+03   -0.72423E-03   -0.57972E-03  6592   0.519E-01    0.199E-01
DAV:   5    -0.175721298479E+03    0.18318E-03   -0.59179E-04  6864   0.206E-01    0.107E-01
DAV:   6    -0.175721250264E+03    0.48215E-04   -0.21294E-04  6520   0.114E-01    0.389E-02
DAV:   7    -0.175721217069E+03    0.33195E-04   -0.21901E-05  4040   0.687E-02    0.144E-02
DAV:   8    -0.175721193656E+03    0.23413E-04   -0.64590E-06  3056   0.424E-02    0.608E-03
DAV:   9    -0.175721195425E+03   -0.17692E-05   -0.32218E-06  2848   0.400E-02
   1 F= -.17572120E+03 E0= -.17572120E+03  d E =-.125874E-13

PdCl, as DFT relaxed it:
R-3m; a 3.604, b 3.604, c 20.702, α 90.0, β 90.0, γ 120.0
Pd 6c 0.667 0.333 0.964
Cl 6c 0.000 0.000 0.902
Pd has 3 Cl at 2.45 Å; Pd–Pd contacts of 2.56 Å.

The relaxation of PdCl on the coarser k-mesh, printed by the script:
step  energy/eV  volume/Å³  force/(eV/Å)  pressure/GPa  cycles
   1  -55.54076      76.03        0.1584         1.883       9
   2  -55.54488     77.558        0.1549         1.071      11
   3  -55.54862     77.632        0.0053         0.122      12

VASP's OSZICAR for PdCl, on the final 11×11×5 k-mesh:
       N       E                     dE             d eps       ncg     rms          rms(c)
DAV:   1    -0.555529725017E+02   -0.55553E+02   -0.89291E-01 15624   0.954E+00    0.129E+00
DAV:   2    -0.555484754581E+02    0.44970E-02   -0.75093E-02 21440   0.391E+00    0.858E-01
DAV:   3    -0.555484016231E+02    0.73835E-04   -0.44582E-03 20410   0.103E+00    0.473E-01
DAV:   4    -0.555486220702E+02   -0.22045E-03   -0.15116E-03 16664   0.288E-01    0.628E-02
DAV:   5    -0.555486361601E+02   -0.14090E-04   -0.15710E-04 20594   0.130E-01    0.298E-02
DAV:   6    -0.555486383464E+02   -0.21863E-05   -0.28832E-05 19792   0.649E-02    0.128E-02
DAV:   7    -0.555486415259E+02   -0.31795E-05   -0.26992E-06 12200   0.179E-02    0.576E-03
DAV:   8    -0.555486428830E+02   -0.13571E-05   -0.99294E-07  9416   0.112E-02    0.164E-03
DAV:   9    -0.555486429049E+02   -0.21902E-07   -0.42522E-07  9390   0.128E-02
   1 F= -.55548643E+02 E0= -.55547367E+02  d E =-.255265E-02

SnCl2, as DFT relaxed it:
Pnma; a 7.828, b 4.328, c 9.290, α 90.0, β 90.0, γ 90.0
Sn 4c 0.769 0.750 0.572
Cl 4c 0.523 0.250 0.847
Cl 4c 0.143 0.250 0.077
Sn has 5 Cl at 2.64–3.03 Å.

The relaxation of SnCl2 on the coarser k-mesh, printed by the script:
step   energy/eV  volume/Å³  force/(eV/Å)  pressure/GPa  cycles
   1  -157.59972    334.158        0.0496        -0.642      10
   2  -157.63161    327.505        0.0586         -0.38      12
   3  -157.66107    318.119         0.046        -0.019      12
   4  -157.66439     312.38        0.0152         0.187      13
   5  -157.66546    313.915        0.0017         0.148      10
   6  -157.66317    317.679        0.0127        -0.046      13
   7  -157.66496    315.976        0.0031        -0.051      11
   8  -157.66552    314.767        0.0027         0.028      12

VASP's OSZICAR for SnCl2, on the final 5×3×3 k-mesh:
       N       E                     dE             d eps       ncg     rms          rms(c)
DAV:   1    -0.157627992063E+03   -0.15763E+03   -0.39332E+00  2872   0.160E+01    0.265E+00
DAV:   2    -0.157642651863E+03   -0.14660E-01   -0.29466E-01  3192   0.920E+00    0.182E+00
DAV:   3    -0.157666068000E+03   -0.23416E-01   -0.90218E-02  3464   0.196E+00    0.419E-01
DAV:   4    -0.157667691673E+03   -0.16237E-02   -0.10426E-02  3272   0.964E-01    0.184E-01
DAV:   5    -0.157668274754E+03   -0.58308E-03   -0.21775E-03  3336   0.341E-01    0.900E-02
DAV:   6    -0.157668077421E+03    0.19733E-03   -0.89836E-04  3152   0.187E-01    0.383E-02
DAV:   7    -0.157668038303E+03    0.39118E-04   -0.11528E-04  2200   0.743E-02    0.124E-02
DAV:   8    -0.157667966804E+03    0.71499E-04   -0.17718E-05  2096   0.687E-02    0.443E-03
DAV:   9    -0.157667955522E+03    0.11282E-04   -0.28931E-06  1344   0.324E-02    0.152E-03
DAV:  10    -0.157667959884E+03   -0.43627E-05   -0.22363E-06  1344   0.412E-02    0.144E-03
DAV:  11    -0.157667953047E+03    0.68371E-05   -0.17617E-06  1344   0.244E-02    0.787E-04
DAV:  12    -0.157667953530E+03   -0.48244E-06   -0.14919E-06  1344   0.318E-02
   1 F= -.15766795E+03 E0= -.15766795E+03  d E =-.102777E-18

Li2SnCl6, as DFT relaxed it:
R-3; a 6.284, b 6.284, c 17.533, α 90.0, β 90.0, γ 120.0
Li 6c 0.000 0.000 0.168
Sn 3b 0.333 0.667 0.167
Cl 18f 0.336 0.347 0.246
Li has 6 Cl at 2.55 Å; Sn has 6 Cl at 2.45 Å.

The relaxation of Li2SnCl6 on the coarser k-mesh, printed by the script:
step  energy/eV  volume/Å³  force/(eV/Å)  pressure/GPa  cycles
   1   -81.5861    197.353        0.2738         1.305      10
   2  -81.58871    201.324        0.2637         0.911      10
   3  -81.60621    199.864        0.0127         0.134      11

VASP's OSZICAR for Li2SnCl6, on the final 5×5×4 k-mesh:
       N       E                     dE             d eps       ncg     rms          rms(c)
DAV:   1    -0.816009692505E+02   -0.81601E+02   -0.15257E+00  5752   0.121E+01    0.251E+00
DAV:   2    -0.816025298426E+02   -0.15606E-02   -0.10414E-01  6128   0.349E+00    0.161E+00
DAV:   3    -0.816064844651E+02   -0.39546E-02   -0.29479E-02  7024   0.230E+00    0.466E-01
DAV:   4    -0.816065956657E+02   -0.11120E-03   -0.42932E-03  6520   0.793E-01    0.239E-01
DAV:   5    -0.816064563629E+02    0.13930E-03   -0.40711E-04  5600   0.135E-01    0.785E-02
DAV:   6    -0.816064557862E+02    0.57675E-06   -0.19409E-04  7104   0.970E-02    0.325E-02
DAV:   7    -0.816064446579E+02    0.11128E-04   -0.78598E-06  5344   0.320E-02    0.126E-02
DAV:   8    -0.816064415303E+02    0.31276E-05   -0.20121E-06  3176   0.187E-02    0.563E-03
DAV:   9    -0.816064400595E+02    0.14708E-05   -0.19335E-06  3080   0.217E-02
   1 F= -.81606440E+02 E0= -.81606440E+02  d E =-.900664E-45
